# Optical properties: CeCr2AgO8, polymorph S44

The nominal charges in CeCr2AgO8 are Ce +3, Cr +6, Ag +1 and O -2.

Optical properties of CeCr2AgO8 in polymorph S44
Structure: S44 (P-1), 24 atoms
Spins: parallel, the lowest order found in this cell; U − J: Ce 4.9 eV, as calculated in VASP for this composition, chosen within the range tried to match HSE06's gap
Method: independent electrons in r²SCAN+rVV10+U, with no shift
Left out: excitons, local fields (not in the ±; a field response has them), transitions that need a phonon, spin–orbit coupling in the spectrum, bands over 25 eV up, transitions within an open shell
No result: HSE06


VASP, static dielectric tensor before the shift
     E(ev)        X           Y           Z          XY          YZ          ZX
    0.000000    5.995152    6.096795    5.902468    0.100805    0.042843    0.259482

Direct transitions in r²SCAN+rVV10+U, with oscillator strengths f along x, y, z
lowest: 1.627 eV at (0, 0, -0.5) in spin 1, (Ce f 71%, Ag d 16% and O p 11%) → (Cr d 74% and O p 21%), f = 0.0290, 0.0011, 0.0180
lowest with f ≥ 0.05: 1.824 eV at Γ in spin 1, (Ag d 62% and O p 26%) → (Cr d 70% and O p 25%), f = 0.0442, 0.0010, 0.0778

First and highest prominent peaks of the mean ε₂ below 12 eV
2.38 eV: 3.86, Ag d → Cr d 38% and O p → Cr d 18%
3.94 eV: 6.21, O p → Cr d 39% and Ag d → Cr d 19%
7.32 eV: 4.99, O p → Cr d 39% and O p → O p 20%

Colour of daylight after 10 µm (CIELAB)
L* 0, a* 0, b* 0

Values (± is the change between k-meshes, and at least the last digit)
Gap in r²SCAN+rVV10+U (eV): 1.59
Mean electronic permittivity: 6.00 ± 0.01
Most that the missing bands could add to it, by the sum rule: 0.77
Mean permittivity with no shift: 6.00
Mean index at 1064 nm: 2.563 ± 0.002
Birefringence at 1064 nm without local fields: 0.182 ± 0.004
Energy at which absorption first reaches 1 per µm (eV): 1.72 ± 0.03
Absorption 0.5 eV above the least direct gap (1/µm): 7.2 ± 0.2



Wall time and hardware
r²SCAN+rVV10+U, self-consistent (for the spectrum), in VASP at 600 eV, 24 atoms of S44 (P-1), 36 k-points, 136 bands: 3504 s on 16 CPU cores (AMD EPYC)
r²SCAN+rVV10+U, dielectric function at the held density (for the spectrum), in VASP at 600 eV, 24 atoms of S44 (P-1), 8 k-points, 216 bands: 289 s on 16 CPU cores (AMD EPYC)
r²SCAN+rVV10+U, dielectric function at the held density (for the spectrum), in VASP at 600 eV, 24 atoms of S44 (P-1), 19 k-points, 224 bands: 671 s on 16 CPU cores (AMD EPYC)
r²SCAN+rVV10+U, dipoles at single k-points at the held density (for the spectrum), in VASP at 600 eV, 24 atoms of S44 (P-1), 4 k-points, 144 bands: 135 s on 16 CPU cores (AMD EPYC)
r²SCAN+U, self-consistent (for the spin–orbit change), in VASP at 500 eV, 24 atoms of S44 (P-1), 8 k-points, 136 bands: 1257 s on 16 CPU cores (Intel(R) Xeon(R) Processor @ 2.80GHz)
r²SCAN+U, continued with the band edges' points (for the spin–orbit change), in VASP at 500 eV, 24 atoms of S44 (P-1), 9 k-points, 136 bands: 223 s on 16 CPU cores (Intel(R) Xeon(R) Processor @ 2.80GHz)
Rough PBE+U steps, only to start the orbitals of spinors (for the spin–orbit change; the 2 starts that it took to settle the electrons), in VASP at 500 eV, 24 atoms of S44 (P-1), 8 k-points, 272 bands: 4064 s on 16 CPU cores (Intel(R) Xeon(R) Processor @ 2.80GHz)
r²SCAN+U with spin–orbit coupling, self-consistent (for the spin–orbit change; the 2 passes that it took to settle the electrons), in VASP at 500 eV, 24 atoms of S44 (P-1), 8 k-points, 272 bands: 9503 s on 16 CPU cores (Intel(R) Xeon(R) Processor @ 2.80GHz)
r²SCAN+U with spin–orbit coupling, continued with the band edges' points (for the spin–orbit change), in VASP at 500 eV, 24 atoms of S44 (P-1), 9 k-points, 272 bands: 565 s on 16 CPU cores (Intel(R) Xeon(R) Processor @ 2.80GHz)

Further known sources of error: the limited number of empty bands.
